# Tests for magnetic moments: LiScAlPbBr9

The nominal charges in LiScAlPbBr9 are Li +1, Sc +3, Al +3, Pb +2 and Br -1.

Our DFT code, spin-polarised r²SCAN, polymorph S15, seeded moments: parallel (some lines and columns)
Crystal: 26 atoms, lattice volume = 826.931 Å³
Starting moments: Σ|m| = 26 μB on 26 of 26 sites
SCF iter   1: F=-79094.679665 eV  dr2=8.80e2  M=12.000 μB ∫|m|=12.396 μB
SCF iter   2: F=-79914.642402 eV  dr2=2.23e1  M=0.000 μB ∫|m|=1.424 μB
SCF iter   9: F=-79924.770187 eV  dr2=1.42e-3  M=0.000 μB ∫|m|=0.072 μB
SCF iter  17: F=-79924.770469 eV  dr2=1.14e-9  M=0.000 μB ∫|m|=0.000 μB
SCF converged after 17 iterations
Magnetization: 0.0000 μB (94.0000 up, 94.0000 down)
Absolute magnetization: 0.0000 μB (∫|ρ↑−ρ↓|, with the PAW one-centre terms)
E sigma→0 (E₀):  -79924.770469 eV

Our DFT code, spin-polarised r²SCAN, polymorph S15, seeded moments: opposed 1 (some lines and columns)
Crystal: 26 atoms, lattice volume = 826.931 Å³
Starting moments: Σ|m| = 26 μB on 26 of 26 sites
SCF iter   1: F=-78942.112716 eV  dr2=1.04e3  M=-3.023 μB ∫|m|=11.064 μB
SCF iter   2: F=-79914.267198 eV  dr2=2.29e1  M=0.000 μB ∫|m|=2.401 μB
SCF iter   9: F=-79924.769310 eV  dr2=1.25e-3  M=0.000 μB ∫|m|=0.145 μB
SCF iter  17: F=-79924.770469 eV  dr2=8.90e-10  M=0.000 μB ∫|m|=0.000 μB
SCF converged after 17 iterations
Magnetization: 0.0000 μB (94.0000 up, 94.0000 down)
Absolute magnetization: 0.0000 μB (∫|ρ↑−ρ↓|, with the PAW one-centre terms)
E sigma→0 (E₀):  -79924.770469 eV

Our DFT code, spin-polarised r²SCAN, polymorph S15, seeded moments: opposed 2 (some lines and columns)
Crystal: 26 atoms, lattice volume = 826.931 Å³
Starting moments: Σ|m| = 26 μB on 26 of 26 sites
SCF iter   1: F=-78990.134402 eV  dr2=9.87e2  M=0.600 μB ∫|m|=10.876 μB
SCF iter   2: F=-79913.934556 eV  dr2=2.37e1  M=0.000 μB ∫|m|=2.071 μB
SCF iter   9: F=-79924.769501 eV  dr2=1.55e-3  M=0.000 μB ∫|m|=0.123 μB
SCF iter  17: F=-79924.770469 eV  dr2=9.95e-10  M=0.000 μB ∫|m|=0.000 μB
SCF converged after 17 iterations
Magnetization: 0.0000 μB (94.0000 up, 94.0000 down)
Absolute magnetization: 0.0000 μB (∫|ρ↑−ρ↓|, with the PAW one-centre terms)
E sigma→0 (E₀):  -79924.770469 eV

Our DFT code, spin-polarised r²SCAN, polymorph F2 (state F2-1), seeded moments: parallel (some lines and columns)
Crystal: 26 atoms, lattice volume = 805.809 Å³
Starting moments: Σ|m| = 26 μB on 26 of 26 sites
SCF iter   1: F=-79012.312333 eV  dr2=9.72e2  M=11.818 μB ∫|m|=12.258 μB
SCF iter   2: F=-79913.844816 eV  dr2=2.41e1  M=0.000 μB ∫|m|=1.446 μB
SCF iter   9: F=-79924.785510 eV  dr2=6.64e-4  M=0.000 μB ∫|m|=0.072 μB
SCF iter  17: F=-79924.785397 eV  dr2=4.88e-10  M=0.000 μB ∫|m|=0.000 μB
SCF converged after 17 iterations
Magnetization: 0.0000 μB (94.0000 up, 94.0000 down)
Absolute magnetization: 0.0000 μB (∫|ρ↑−ρ↓|, with the PAW one-centre terms)
E sigma→0 (E₀):  -79924.785397 eV

Our DFT code, spin-polarised r²SCAN, polymorph F2 (state F2-1), seeded moments: opposed 1 (some lines and columns)
Crystal: 26 atoms, lattice volume = 805.809 Å³
Starting moments: Σ|m| = 26 μB on 26 of 26 sites
SCF iter   1: F=-78984.506271 eV  dr2=1.00e3  M=3.125 μB ∫|m|=11.160 μB
SCF iter   2: F=-79913.462996 eV  dr2=2.44e1  M=0.000 μB ∫|m|=2.429 μB
SCF iter   9: F=-79924.784701 eV  dr2=5.79e-4  M=0.000 μB ∫|m|=0.139 μB
SCF iter  17: F=-79924.785397 eV  dr2=3.87e-10  M=0.000 μB ∫|m|=0.000 μB
SCF converged after 17 iterations
Magnetization: 0.0000 μB (94.0000 up, 94.0000 down)
Absolute magnetization: 0.0001 μB (∫|ρ↑−ρ↓|, with the PAW one-centre terms)
E sigma→0 (E₀):  -79924.785397 eV

Our DFT code, spin-polarised r²SCAN, polymorph F2 (state F2-1), seeded moments: opposed 2 (some lines and columns)
Crystal: 26 atoms, lattice volume = 805.809 Å³
Starting moments: Σ|m| = 26 μB on 26 of 26 sites
SCF iter   1: F=-78961.303358 eV  dr2=1.02e3  M=0.636 μB ∫|m|=10.718 μB
SCF iter   2: F=-79913.412874 eV  dr2=2.48e1  M=0.000 μB ∫|m|=2.027 μB
SCF iter   9: F=-79924.785068 eV  dr2=6.47e-4  M=0.000 μB ∫|m|=0.114 μB
SCF iter  17: F=-79924.785397 eV  dr2=3.36e-10  M=0.000 μB ∫|m|=0.000 μB
SCF converged after 17 iterations
Magnetization: 0.0000 μB (94.0000 up, 94.0000 down)
Absolute magnetization: 0.0000 μB (∫|ρ↑−ρ↓|, with the PAW one-centre terms)
E sigma→0 (E₀):  -79924.785397 eV

Our DFT code, spin-polarised r²SCAN, polymorph F3 (state F3-1), seeded moments: parallel (some lines and columns)
Crystal: 26 atoms, lattice volume = 801.668 Å³
Starting moments: Σ|m| = 26 μB on 26 of 26 sites
SCF iter   1: F=-79040.779521 eV  dr2=9.39e2  M=11.690 μB ∫|m|=12.124 μB
SCF iter   2: F=-79914.602562 eV  dr2=2.23e1  M=0.000 μB ∫|m|=1.436 μB
SCF iter   9: F=-79924.716113 eV  dr2=6.64e-4  M=0.000 μB ∫|m|=0.072 μB
SCF iter  17: F=-79924.716546 eV  dr2=3.58e-10  M=0.000 μB ∫|m|=0.000 μB
SCF converged after 17 iterations
Magnetization: 0.0000 μB (94.0000 up, 94.0000 down)
Absolute magnetization: 0.0000 μB (∫|ρ↑−ρ↓|, with the PAW one-centre terms)
E sigma→0 (E₀):  -79924.716546 eV

Our DFT code, spin-polarised r²SCAN, polymorph F3 (state F3-1), seeded moments: opposed 1 (some lines and columns)
Crystal: 26 atoms, lattice volume = 801.668 Å³
Starting moments: Σ|m| = 26 μB on 26 of 26 sites
SCF iter   1: F=-78906.769994 eV  dr2=1.08e3  M=-2.821 μB ∫|m|=10.666 μB
SCF iter   2: F=-79912.725268 eV  dr2=2.59e1  M=0.000 μB ∫|m|=2.352 μB
SCF iter  10: F=-79924.716127 eV  dr2=2.25e-4  M=0.000 μB ∫|m|=0.075 μB
SCF iter  18: F=-79924.716546 eV  dr2=1.10e-10  M=0.000 μB ∫|m|=0.000 μB
SCF converged after 18 iterations
Magnetization: 0.0000 μB (94.0000 up, 94.0000 down)
Absolute magnetization: 0.0000 μB (∫|ρ↑−ρ↓|, with the PAW one-centre terms)
E sigma→0 (E₀):  -79924.716546 eV

Our DFT code, spin-polarised r²SCAN, polymorph F3 (state F3-1), seeded moments: opposed 2 (some lines and columns)
Crystal: 26 atoms, lattice volume = 801.668 Å³
Starting moments: Σ|m| = 26 μB on 26 of 26 sites
SCF iter   1: F=-78942.397100 eV  dr2=1.04e3  M=1.428 μB ∫|m|=10.197 μB
SCF iter   2: F=-79913.665296 eV  dr2=2.41e1  M=0.000 μB ∫|m|=2.004 μB
SCF iter   9: F=-79924.715518 eV  dr2=8.66e-4  M=0.000 μB ∫|m|=0.118 μB
SCF iter  17: F=-79924.716546 eV  dr2=3.31e-10  M=0.000 μB ∫|m|=0.000 μB
SCF converged after 17 iterations
Magnetization: 0.0000 μB (94.0000 up, 94.0000 down)
Absolute magnetization: 0.0000 μB (∫|ρ↑−ρ↓|, with the PAW one-centre terms)
E sigma→0 (E₀):  -79924.716546 eV

Our DFT code, spin-polarised r²SCAN, polymorph S10, seeded moments: parallel (some lines and columns)
Crystal: 26 atoms, lattice volume = 812.502 Å³
Starting moments: Σ|m| = 26 μB on 26 of 26 sites
SCF iter   1: F=-79017.531159 eV  dr2=9.64e2  M=10.703 μB ∫|m|=11.168 μB
SCF iter   2: F=-79914.331911 eV  dr2=2.30e1  M=0.000 μB ∫|m|=1.421 μB
SCF iter   9: F=-79924.750690 eV  dr2=7.27e-4  M=0.000 μB ∫|m|=0.072 μB
SCF iter  17: F=-79924.751369 eV  dr2=3.02e-10  M=0.000 μB ∫|m|=0.000 μB
SCF converged after 17 iterations
Magnetization: 0.0000 μB (94.0000 up, 94.0000 down)
Absolute magnetization: 0.0000 μB (∫|ρ↑−ρ↓|, with the PAW one-centre terms)
E sigma→0 (E₀):  -79924.751369 eV

Our DFT code, spin-polarised r²SCAN, polymorph S10, seeded moments: opposed 1 (some lines and columns)
Crystal: 26 atoms, lattice volume = 812.502 Å³
Starting moments: Σ|m| = 26 μB on 26 of 26 sites
SCF iter   1: F=-78920.361909 eV  dr2=1.06e3  M=-2.942 μB ∫|m|=10.226 μB
SCF iter   2: F=-79913.415173 eV  dr2=2.46e1  M=0.000 μB ∫|m|=2.358 μB
SCF iter   9: F=-79924.749828 eV  dr2=8.89e-4  M=0.000 μB ∫|m|=0.141 μB
SCF iter  17: F=-79924.751369 eV  dr2=3.06e-10  M=0.000 μB ∫|m|=0.000 μB
SCF converged after 17 iterations
Magnetization: 0.0000 μB (94.0000 up, 94.0000 down)
Absolute magnetization: 0.0001 μB (∫|ρ↑−ρ↓|, with the PAW one-centre terms)
E sigma→0 (E₀):  -79924.751369 eV

Our DFT code, spin-polarised r²SCAN, polymorph S10, seeded moments: opposed 2 (some lines and columns)
Crystal: 26 atoms, lattice volume = 812.502 Å³
Starting moments: Σ|m| = 26 μB on 26 of 26 sites
SCF iter   1: F=-78964.560053 eV  dr2=1.02e3  M=0.251 μB ∫|m|=9.873 μB
SCF iter   2: F=-79913.662590 eV  dr2=2.42e1  M=0.000 μB ∫|m|=2.084 μB
SCF iter   9: F=-79924.750075 eV  dr2=8.14e-4  M=0.000 μB ∫|m|=0.120 μB
SCF iter  17: F=-79924.751369 eV  dr2=2.78e-10  M=0.000 μB ∫|m|=0.000 μB
SCF converged after 17 iterations
Magnetization: 0.0000 μB (94.0000 up, 94.0000 down)
Absolute magnetization: 0.0001 μB (∫|ρ↑−ρ↓|, with the PAW one-centre terms)
E sigma→0 (E₀):  -79924.751369 eV

Our DFT code, spin-polarised r²SCAN, polymorph S12, seeded moments: parallel (some lines and columns)
Crystal: 26 atoms, lattice volume = 801.099 Å³
Starting moments: Σ|m| = 26 μB on 26 of 26 sites
SCF iter   1: F=-79359.377699 eV  dr2=6.14e2  M=11.998 μB ∫|m|=12.312 μB
SCF iter   2: F=-79915.916096 eV  dr2=2.01e1  M=0.000 μB ∫|m|=1.449 μB
SCF iter   9: F=-79924.752989 eV  dr2=2.55e-4  M=0.000 μB ∫|m|=0.070 μB
SCF iter  17: F=-79924.753293 eV  dr2=2.87e-10  M=0.000 μB ∫|m|=0.000 μB
SCF converged after 17 iterations
Magnetization: 0.0000 μB (94.0000 up, 94.0000 down)
Absolute magnetization: 0.0000 μB (∫|ρ↑−ρ↓|, with the PAW one-centre terms)
E sigma→0 (E₀):  -79924.753293 eV

Our DFT code, spin-polarised r²SCAN, polymorph S12, seeded moments: opposed 1 (some lines and columns)
Crystal: 26 atoms, lattice volume = 801.099 Å³
Starting moments: Σ|m| = 26 μB on 26 of 26 sites
SCF iter   1: F=-79329.673859 eV  dr2=6.44e2  M=0.700 μB ∫|m|=10.669 μB
SCF iter   2: F=-79915.654668 eV  dr2=2.03e1  M=0.000 μB ∫|m|=2.507 μB
SCF iter   9: F=-79924.752300 eV  dr2=1.59e-4  M=0.000 μB ∫|m|=0.137 μB
SCF iter  17: F=-79924.753293 eV  dr2=2.09e-10  M=0.000 μB ∫|m|=0.000 μB
SCF converged after 17 iterations
Magnetization: 0.0000 μB (94.0000 up, 94.0000 down)
Absolute magnetization: 0.0000 μB (∫|ρ↑−ρ↓|, with the PAW one-centre terms)
E sigma→0 (E₀):  -79924.753293 eV

Our DFT code, spin-polarised r²SCAN, polymorph S12, seeded moments: opposed 2 (some lines and columns)
Crystal: 26 atoms, lattice volume = 801.099 Å³
Starting moments: Σ|m| = 26 μB on 26 of 26 sites
SCF iter   1: F=-79335.204825 eV  dr2=6.39e2  M=-0.025 μB ∫|m|=10.746 μB
SCF iter   2: F=-79915.136044 eV  dr2=2.13e1  M=0.000 μB ∫|m|=2.152 μB
SCF iter   9: F=-79924.752401 eV  dr2=2.16e-4  M=0.000 μB ∫|m|=0.117 μB
SCF iter  17: F=-79924.753293 eV  dr2=1.42e-10  M=0.000 μB ∫|m|=0.000 μB
SCF converged after 17 iterations
Magnetization: 0.0000 μB (94.0000 up, 94.0000 down)
Absolute magnetization: 0.0000 μB (∫|ρ↑−ρ↓|, with the PAW one-centre terms)
E sigma→0 (E₀):  -79924.753293 eV

Our DFT code, spin-polarised r²SCAN, polymorph S16 (state F2-2), seeded moments: parallel (some lines and columns)
Crystal: 26 atoms, lattice volume = 800.904 Å³
Starting moments: Σ|m| = 26 μB on 26 of 26 sites
SCF iter   1: F=-78907.895530 eV  dr2=1.08e3  M=10.669 μB ∫|m|=11.119 μB
SCF iter   2: F=-79912.580118 eV  dr2=2.65e1  M=0.000 μB ∫|m|=1.397 μB
SCF iter  10: F=-79924.727636 eV  dr2=1.64e-4  M=0.000 μB ∫|m|=0.036 μB
SCF iter  18: F=-79924.727721 eV  dr2=1.11e-10  M=0.000 μB ∫|m|=0.000 μB
SCF converged after 18 iterations
Magnetization: 0.0000 μB (94.0000 up, 94.0000 down)
Absolute magnetization: 0.0000 μB (∫|ρ↑−ρ↓|, with the PAW one-centre terms)
E sigma→0 (E₀):  -79924.727721 eV

Our DFT code, spin-polarised r²SCAN, polymorph S16 (state F2-2), seeded moments: opposed 1 (some lines and columns)
Crystal: 26 atoms, lattice volume = 800.904 Å³
Starting moments: Σ|m| = 26 μB on 26 of 26 sites
SCF iter   1: F=-78941.014469 eV  dr2=1.05e3  M=-3.165 μB ∫|m|=9.673 μB
SCF iter   2: F=-79912.433767 eV  dr2=2.63e1  M=0.000 μB ∫|m|=2.421 μB
SCF iter  10: F=-79924.727410 eV  dr2=1.05e-4  M=0.000 μB ∫|m|=0.074 μB
SCF iter  18: F=-79924.727721 eV  dr2=5.39e-11  M=0.000 μB ∫|m|=0.000 μB
SCF converged after 18 iterations
Magnetization: 0.0000 μB (94.0000 up, 94.0000 down)
Absolute magnetization: 0.0000 μB (∫|ρ↑−ρ↓|, with the PAW one-centre terms)
E sigma→0 (E₀):  -79924.727721 eV

Our DFT code, spin-polarised r²SCAN, polymorph S16 (state F2-2), seeded moments: opposed 2 (some lines and columns)
Crystal: 26 atoms, lattice volume = 800.904 Å³
Starting moments: Σ|m| = 26 μB on 26 of 26 sites
SCF iter   1: F=-78933.034508 eV  dr2=1.05e3  M=-1.736 μB ∫|m|=10.028 μB
SCF iter   2: F=-79912.554828 eV  dr2=2.61e1  M=0.000 μB ∫|m|=2.045 μB
SCF iter  10: F=-79924.727483 eV  dr2=1.13e-4  M=0.000 μB ∫|m|=0.061 μB
SCF iter  18: F=-79924.727721 eV  dr2=5.15e-11  M=0.000 μB ∫|m|=0.000 μB
SCF converged after 18 iterations
Magnetization: 0.0000 μB (94.0000 up, 94.0000 down)
Absolute magnetization: 0.0000 μB (∫|ρ↑−ρ↓|, with the PAW one-centre terms)
E sigma→0 (E₀):  -79924.727721 eV

Our DFT code, spin-polarised r²SCAN, polymorph S186 (state S179), seeded moments: parallel (some lines and columns)
Crystal: 26 atoms, lattice volume = 811.511 Å³
Starting moments: Σ|m| = 26 μB on 26 of 26 sites
SCF iter   1: F=-79460.097103 eV  dr2=5.07e2  M=12.000 μB ∫|m|=12.261 μB
SCF iter   2: F=-79917.032355 eV  dr2=1.71e1  M=0.000 μB ∫|m|=1.431 μB
SCF iter   9: F=-79924.512004 eV  dr2=2.30e-4  M=0.000 μB ∫|m|=0.067 μB
SCF iter  17: F=-79924.512281 eV  dr2=1.33e-10  M=0.000 μB ∫|m|=0.000 μB
SCF converged after 17 iterations
Magnetization: 0.0000 μB (94.0000 up, 94.0000 down)
Absolute magnetization: 0.0000 μB (∫|ρ↑−ρ↓|, with the PAW one-centre terms)
E sigma→0 (E₀):  -79924.512281 eV

Our DFT code, spin-polarised r²SCAN, polymorph S186 (state S179), seeded moments: opposed 1 (some lines and columns)
Crystal: 26 atoms, lattice volume = 811.511 Å³
Starting moments: Σ|m| = 26 μB on 26 of 26 sites
SCF iter   1: F=-79354.859288 eV  dr2=6.16e2  M=-0.303 μB ∫|m|=11.152 μB
SCF iter   2: F=-79915.857076 eV  dr2=1.93e1  M=0.000 μB ∫|m|=2.522 μB
SCF iter   9: F=-79924.511228 eV  dr2=1.56e-4  M=0.000 μB ∫|m|=0.138 μB
SCF iter  17: F=-79924.512281 eV  dr2=1.44e-10  M=0.000 μB ∫|m|=0.000 μB
SCF converged after 17 iterations
Magnetization: 0.0000 μB (94.0000 up, 94.0000 down)
Absolute magnetization: 0.0000 μB (∫|ρ↑−ρ↓|, with the PAW one-centre terms)
E sigma→0 (E₀):  -79924.512281 eV

Our DFT code, spin-polarised r²SCAN, polymorph S186 (state S179), seeded moments: opposed 2 (some lines and columns)
Crystal: 26 atoms, lattice volume = 811.511 Å³
Starting moments: Σ|m| = 26 μB on 26 of 26 sites
SCF iter   1: F=-79402.543956 eV  dr2=5.66e2  M=1.750 μB ∫|m|=11.255 μB
SCF iter   2: F=-79916.360884 eV  dr2=1.83e1  M=0.000 μB ∫|m|=2.166 μB
SCF iter   9: F=-79924.511456 eV  dr2=1.59e-4  M=0.000 μB ∫|m|=0.113 μB
SCF iter  17: F=-79924.512281 eV  dr2=1.15e-10  M=0.000 μB ∫|m|=0.000 μB
SCF converged after 17 iterations
Magnetization: 0.0000 μB (94.0000 up, 94.0000 down)
Absolute magnetization: 0.0000 μB (∫|ρ↑−ρ↓|, with the PAW one-centre terms)
E sigma→0 (E₀):  -79924.512281 eV

Our DFT code, spin-polarised r²SCAN, polymorph S19, seeded moments: parallel (some lines and columns)
Crystal: 26 atoms, lattice volume = 812.847 Å³
Starting moments: Σ|m| = 26 μB on 26 of 26 sites
SCF iter   1: F=-79498.547051 eV  dr2=4.66e2  M=12.000 μB ∫|m|=12.241 μB
SCF iter   2: F=-79916.943854 eV  dr2=1.74e1  M=0.000 μB ∫|m|=1.428 μB
SCF iter  10: F=-79924.733179 eV  dr2=6.05e-5  M=0.000 μB ∫|m|=0.027 μB
SCF iter  18: F=-79924.733229 eV  dr2=7.23e-11  M=0.000 μB ∫|m|=0.000 μB
SCF converged after 18 iterations
Magnetization: 0.0000 μB (94.0000 up, 94.0000 down)
Absolute magnetization: 0.0000 μB (∫|ρ↑−ρ↓|, with the PAW one-centre terms)
E sigma→0 (E₀):  -79924.733229 eV

Our DFT code, spin-polarised r²SCAN, polymorph S19, seeded moments: opposed 1 (some lines and columns)
Crystal: 26 atoms, lattice volume = 812.847 Å³
Starting moments: Σ|m| = 26 μB on 26 of 26 sites
SCF iter   1: F=-79484.912821 eV  dr2=4.80e2  M=1.157 μB ∫|m|=10.569 μB
SCF iter   2: F=-79917.006105 eV  dr2=1.69e1  M=0.000 μB ∫|m|=2.466 μB
SCF iter  10: F=-79924.733043 eV  dr2=5.10e-5  M=0.000 μB ∫|m|=0.055 μB
SCF iter  18: F=-79924.733229 eV  dr2=8.11e-11  M=0.000 μB ∫|m|=0.000 μB
SCF converged after 18 iterations
Magnetization: 0.0000 μB (94.0000 up, 94.0000 down)
Absolute magnetization: 0.0000 μB (∫|ρ↑−ρ↓|, with the PAW one-centre terms)
E sigma→0 (E₀):  -79924.733229 eV

Our DFT code, spin-polarised r²SCAN, polymorph S19, seeded moments: opposed 2 (some lines and columns)
Crystal: 26 atoms, lattice volume = 812.847 Å³
Starting moments: Σ|m| = 26 μB on 26 of 26 sites
SCF iter   1: F=-79502.218071 eV  dr2=4.62e2  M=3.837 μB ∫|m|=11.140 μB
SCF iter   2: F=-79917.219012 eV  dr2=1.65e1  M=0.000 μB ∫|m|=2.159 μB
SCF iter  10: F=-79924.733068 eV  dr2=5.43e-5  M=0.000 μB ∫|m|=0.049 μB
SCF iter  18: F=-79924.733229 eV  dr2=8.17e-11  M=0.000 μB ∫|m|=0.000 μB
SCF converged after 18 iterations
Magnetization: 0.0000 μB (94.0000 up, 94.0000 down)
Absolute magnetization: 0.0000 μB (∫|ρ↑−ρ↓|, with the PAW one-centre terms)
E sigma→0 (E₀):  -79924.733229 eV

Our DFT code, spin-polarised r²SCAN, polymorph S353, seeded moments: parallel (some lines and columns)
Crystal: 26 atoms, lattice volume = 819.117 Å³
Starting moments: Σ|m| = 26 μB on 26 of 26 sites
SCF iter   1: F=-79481.821324 eV  dr2=4.83e2  M=12.000 μB ∫|m|=12.242 μB
SCF iter   2: F=-79916.731637 eV  dr2=1.75e1  M=0.000 μB ∫|m|=1.415 μB
SCF iter   9: F=-79924.374666 eV  dr2=4.79e-4  M=0.000 μB ∫|m|=0.061 μB
SCF iter  17: F=-79924.374924 eV  dr2=2.95e-10  M=0.000 μB ∫|m|=0.000 μB
SCF converged after 17 iterations
Magnetization: 0.0000 μB (94.0000 up, 94.0000 down)
Absolute magnetization: 0.0000 μB (∫|ρ↑−ρ↓|, with the PAW one-centre terms)
E sigma→0 (E₀):  -79924.374924 eV

Our DFT code, spin-polarised r²SCAN, polymorph S353, seeded moments: opposed 1 (some lines and columns)
Crystal: 26 atoms, lattice volume = 819.117 Å³
Starting moments: Σ|m| = 26 μB on 26 of 26 sites
SCF iter   1: F=-79460.685598 eV  dr2=5.05e2  M=1.514 μB ∫|m|=11.058 μB
SCF iter   2: F=-79917.240528 eV  dr2=1.63e1  M=0.000 μB ∫|m|=2.411 μB
SCF iter   9: F=-79924.374038 eV  dr2=1.56e-4  M=0.000 μB ∫|m|=0.123 μB
SCF iter  17: F=-79924.374924 eV  dr2=2.20e-10  M=0.000 μB ∫|m|=0.000 μB
SCF converged after 17 iterations
Magnetization: 0.0000 μB (94.0000 up, 94.0000 down)
Absolute magnetization: 0.0000 μB (∫|ρ↑−ρ↓|, with the PAW one-centre terms)
E sigma→0 (E₀):  -79924.374924 eV

Our DFT code, spin-polarised r²SCAN, polymorph S353, seeded moments: opposed 2 (some lines and columns)
Crystal: 26 atoms, lattice volume = 819.117 Å³
Starting moments: Σ|m| = 26 μB on 26 of 26 sites
SCF iter   1: F=-79452.844780 eV  dr2=5.13e2  M=-1.319 μB ∫|m|=11.227 μB
SCF iter   2: F=-79917.213374 eV  dr2=1.65e1  M=0.000 μB ∫|m|=2.088 μB
SCF iter   9: F=-79924.374218 eV  dr2=1.49e-4  M=0.000 μB ∫|m|=0.106 μB
SCF iter  17: F=-79924.374924 eV  dr2=2.86e-10  M=0.000 μB ∫|m|=0.000 μB
SCF converged after 17 iterations
Magnetization: 0.0000 μB (94.0000 up, 94.0000 down)
Absolute magnetization: 0.0000 μB (∫|ρ↑−ρ↓|, with the PAW one-centre terms)
E sigma→0 (E₀):  -79924.374924 eV

Our DFT code, spin-polarised r²SCAN, polymorph S46, seeded moments: parallel (some lines and columns)
Crystal: 26 atoms, lattice volume = 831.870 Å³
Starting moments: Σ|m| = 26 μB on 26 of 26 sites
SCF iter   1: F=-79056.289490 eV  dr2=9.22e2  M=11.997 μB ∫|m|=12.409 μB
SCF iter   2: F=-79914.084454 eV  dr2=2.33e1  M=0.000 μB ∫|m|=1.438 μB
SCF iter   9: F=-79924.672744 eV  dr2=1.14e-3  M=0.000 μB ∫|m|=0.073 μB
SCF iter  17: F=-79924.672754 eV  dr2=7.78e-10  M=0.000 μB ∫|m|=0.000 μB
SCF converged after 17 iterations
Magnetization: 0.0000 μB (94.0000 up, 94.0000 down)
Absolute magnetization: 0.0000 μB (∫|ρ↑−ρ↓|, with the PAW one-centre terms)
E sigma→0 (E₀):  -79924.672754 eV

Our DFT code, spin-polarised r²SCAN, polymorph S46, seeded moments: opposed 1 (some lines and columns)
Crystal: 26 atoms, lattice volume = 831.870 Å³
Starting moments: Σ|m| = 26 μB on 26 of 26 sites
SCF iter   1: F=-78919.989868 eV  dr2=1.06e3  M=-2.551 μB ∫|m|=10.937 μB
SCF iter   2: F=-79913.007462 eV  dr2=2.53e1  M=0.000 μB ∫|m|=2.357 μB
SCF iter   9: F=-79924.671763 eV  dr2=1.42e-3  M=0.000 μB ∫|m|=0.148 μB
SCF iter  17: F=-79924.672754 eV  dr2=8.83e-10  M=0.000 μB ∫|m|=0.000 μB
SCF converged after 17 iterations
Magnetization: 0.0000 μB (94.0000 up, 94.0000 down)
Absolute magnetization: 0.0000 μB (∫|ρ↑−ρ↓|, with the PAW one-centre terms)
E sigma→0 (E₀):  -79924.672754 eV

Our DFT code, spin-polarised r²SCAN, polymorph S46, seeded moments: opposed 2 (some lines and columns)
Crystal: 26 atoms, lattice volume = 831.870 Å³
Starting moments: Σ|m| = 26 μB on 26 of 26 sites
SCF iter   1: F=-78986.685574 eV  dr2=9.94e2  M=-1.289 μB ∫|m|=10.399 μB
SCF iter   2: F=-79914.117393 eV  dr2=2.31e1  M=0.000 μB ∫|m|=1.893 μB
SCF iter   9: F=-79924.672380 eV  dr2=8.34e-4  M=0.000 μB ∫|m|=0.110 μB
SCF iter  17: F=-79924.672754 eV  dr2=7.02e-10  M=0.000 μB ∫|m|=0.000 μB
SCF converged after 17 iterations
Magnetization: 0.0000 μB (94.0000 up, 94.0000 down)
Absolute magnetization: 0.0000 μB (∫|ρ↑−ρ↓|, with the PAW one-centre terms)
E sigma→0 (E₀):  -79924.672754 eV

Our DFT code, spin-polarised r²SCAN, polymorph S83, seeded moments: parallel (some lines and columns)
Crystal: 26 atoms, lattice volume = 851.703 Å³
Starting moments: Σ|m| = 26 μB on 26 of 26 sites
SCF iter   1: F=-79057.309125 eV  dr2=9.19e2  M=11.999 μB ∫|m|=12.404 μB
SCF iter   2: F=-79914.670416 eV  dr2=2.20e1  M=0.000 μB ∫|m|=1.434 μB
SCF iter   9: F=-79924.663327 eV  dr2=9.28e-4  M=0.000 μB ∫|m|=0.073 μB
SCF iter  17: F=-79924.663881 eV  dr2=1.12e-9  M=0.000 μB ∫|m|=0.000 μB
SCF converged after 17 iterations
Magnetization: 0.0000 μB (94.0000 up, 94.0000 down)
Absolute magnetization: 0.0000 μB (∫|ρ↑−ρ↓|, with the PAW one-centre terms)
E sigma→0 (E₀):  -79924.663881 eV

Our DFT code, spin-polarised r²SCAN, polymorph S83, seeded moments: opposed 1 (some lines and columns)
Crystal: 26 atoms, lattice volume = 851.703 Å³
Starting moments: Σ|m| = 26 μB on 26 of 26 sites
SCF iter   1: F=-78954.825257 eV  dr2=1.02e3  M=2.645 μB ∫|m|=11.360 μB
SCF iter   2: F=-79913.690218 eV  dr2=2.37e1  M=0.000 μB ∫|m|=2.398 μB
SCF iter   9: F=-79924.662386 eV  dr2=1.15e-3  M=0.000 μB ∫|m|=0.144 μB
SCF iter  17: F=-79924.663881 eV  dr2=1.40e-9  M=0.000 μB ∫|m|=0.000 μB
SCF converged after 17 iterations
Magnetization: 0.0000 μB (94.0000 up, 94.0000 down)
Absolute magnetization: 0.0000 μB (∫|ρ↑−ρ↓|, with the PAW one-centre terms)
E sigma→0 (E₀):  -79924.663881 eV

Our DFT code, spin-polarised r²SCAN, polymorph S83, seeded moments: opposed 2 (some lines and columns)
Crystal: 26 atoms, lattice volume = 851.703 Å³
Starting moments: Σ|m| = 26 μB on 26 of 26 sites
SCF iter   1: F=-78984.592007 eV  dr2=9.94e2  M=1.438 μB ∫|m|=11.300 μB
SCF iter   2: F=-79913.986059 eV  dr2=2.32e1  M=0.000 μB ∫|m|=2.326 μB
SCF iter   9: F=-79924.662436 eV  dr2=1.02e-3  M=0.000 μB ∫|m|=0.142 μB
SCF iter  17: F=-79924.663881 eV  dr2=1.37e-9  M=0.000 μB ∫|m|=0.000 μB
SCF converged after 17 iterations
Magnetization: 0.0000 μB (94.0000 up, 94.0000 down)
Absolute magnetization: 0.0000 μB (∫|ρ↑−ρ↓|, with the PAW one-centre terms)
E sigma→0 (E₀):  -79924.663881 eV
